# Optical properties: Fr5Hg, polymorph S6

Fr5Hg is treated as an alloy, with no charges.

Optical properties of Fr5Hg in polymorph S6
Structure: S22 (P1), 24 atoms
Method: independent electrons in r²SCAN+rVV10, with an assumed damping of 0.1 eV
Left out: excitons, local fields (not in the ±; a field response has them), transitions that need a phonon, spin–orbit coupling in the spectrum, bands over 21 eV up, off-diagonal parts between bands


VASP, squared plasma energy along x, y, z (eV²; no gap; filling smeared by 0.2 eV; no spin)
4×2×2: 2.689, 1.767, 2.771
4×3×2: 6.348, 3.185, 3.880
5×3×2: 5.040, 2.850, 3.449
mean: 4.692, 2.601, 3.367
used in its place: principal plasma energies from a separate interpolation of the bands in BoltzTraP2 (their errors aren't in the ± below), along their own axes: 1.453 eV along (-0.01, -0.21, 0.98), 1.564 eV along (0.07, 0.97, 0.21) and 2.085 eV along (1.00, -0.07, 0.00)
no free electrons' plasma edge (ε₁ is already positive at 0.1 eV) along: y, z

First and highest prominent peaks of the mean ε₂ between bands from 0.3 to 10 eV
8.26 eV: 0.30
These are local peaks, and ε₂ between bands is larger at lower energies: 6.3 at 1 eV

Highest prominent peak of the loss function below 21 eV
17.4 eV: 1.56

Colour of reflected daylight (CIELAB)
L* 71, a* -1, b* 24

Values (of the mean spectrum of three close k-meshes; ± is their scatter, and at least the last digit; the count along a₃ wasn't varied)
Plasma energy of the free electrons, as a root mean square (eV): 1.72
Least principal plasma energy (eV): 1.45
Greatest principal plasma energy (eV): 2.08
Plasma edge along x, where ε₁ first rises through zero (eV): 3.48
Reflectance at 193 nm (%): 0.6 ± 0.1
Reflectance at 450 nm (%): 21.9 ± 4.2
Reflectance at 589 nm (%): 45.0 ± 5.1
Reflectance at 1550 nm (%): 76.0 ± 3.5

Wall time and hardware
Rough PBE steps, only to start the orbitals (for the spectrum), in VASP at 600 eV, 24 atoms of S22 (P1), 15 k-points, 165 bands: 613 s on 60 CPU cores (AMD EPYC)
r²SCAN+rVV10, self-consistent (for the spectrum), in VASP at 600 eV, 24 atoms of S22 (P1), 15 k-points, 165 bands: 1261 s on 60 CPU cores (AMD EPYC)
r²SCAN+rVV10, dielectric function at the held density (for the spectrum), in VASP at 600 eV, 24 atoms of S22 (P1), 12 k-points, 780 bands: 1525 s on 60 CPU cores (AMD EPYC)
r²SCAN+rVV10, dielectric function at the held density (for the spectrum), in VASP at 600 eV, 24 atoms of S22 (P1), 14 k-points, 780 bands: 1727 s on 60 CPU cores (AMD EPYC)
r²SCAN+rVV10, dielectric function at the held density (for the spectrum), in VASP at 600 eV, 24 atoms of S22 (P1), 16 k-points, 780 bands: 2014 s on 60 CPU cores (AMD EPYC)
